# Local structure and the atoms' vibrations: Al5N3P2O12, polymorph S4

The nominal charges in Al5N3P2O12 are Al +3, N +5, P -3 and O -2.

Local structure and the atoms' vibrations of polymorph S4: near contacts, from the learned potential's harmonic phonons
| Pair | Contacts in the primitive cell | Mean length (Å) | Static variance (Å²) | Thermal σ² at 20 K (Å²) | At 300 K | Range of lengths (Å) | Range of σ² at 300 K |
| --- | --- | --- | --- | --- | --- | --- | --- |
| N–N | 3 | 1.097 | 0.0000 | 0.0010 | 0.0010 | 1.095 to 1.098 | 0.0010 to 0.0010 |
| Al–O | 44 | 1.805 | 0.0072 | 0.0026 | 0.0033 | 1.689 to 2.173 | 0.0020 to 0.0131 |
| P–O from 1.50 Å | 14 | 1.532 | 0.0005 | 0.0015 | 0.0016 | 1.499 to 1.585 | 0.0014 to 0.0019 |
| P–O from 1.81 Å | 1 | 1.812 | 0.0000 | 0.0034 | 0.0048 | 1.812 to 1.812 | 0.0048 to 0.0048 |

The atoms' vibrations in S4, where β is the reduced partition function ratio for a nominal isotope one unit heavier than the element's mean mass
| Element | Kinetic energy at 300 K (meV) | Mean force constant (N/m) | 1000 ln β per mass unit at 300 K | At 600 K |
| --- | --- | --- | --- | --- |
| N | 70.37 | 788 | 81.44 | 31.87 |
| O | 61.83 | 370 | 52.46 | 15.41 |
| Al | 55.88 | 424 | 23.64 | 6.56 |
| P | 68.78 | 975 | 36.30 | 10.98 |

Limits and warnings
The motion is harmonic, so the peaks are symmetric. These values have no error bar of their own.
In S4 68% of the rms force at 100 K isn't harmonic, so its values at that temperature and above are rough.
No separate long-range electric term is added to the phonons, so the splitting of longitudinal from transverse optical modes is missing at Γ and rough near it.

Wall time and hardware
The phonons, the pair distributions and the neutron spectra together, in the learned potential, for S4 (44 atoms in the cell): 77 s on one H100 and 20 CPU cores, both shared with up to five other calculations.
